# More states and competing phases in DFT: Lu6GeAu

DFT here is VASP in r²SCAN+rVV10.

S3, as DFT relaxed it:
P21/m; a 7.180, b 9.226, c 12.467, α 90.0, β 91.5, γ 90.0
Lu 4f 0.180 0.051 0.410
Lu 4f 0.182 0.442 0.923
Lu 4f 0.649 0.048 0.835
Lu 4f 0.709 0.442 0.330
Lu 2e 0.542 0.250 0.076
Lu 2e 0.011 0.750 0.289
Lu 2e 0.040 0.250 0.174
Lu 2e 0.477 0.750 0.447
Ge 2e 0.604 0.750 0.707
Ge 2e 0.125 0.750 0.044
Au 2e 0.095 0.750 0.513
Au 2e 0.370 0.250 0.765
Lu has 11 to 14 neighbours at 2.80–3.96 Å; Ge has 9 neighbours at 2.83–3.34 Å; Au has 8 neighbours at 2.80–3.13 Å.

The relaxation of S3 on the coarser k-mesh, printed by the script:
step    energy/eV  volume/Å³  force/(eV/Å)  pressure/GPa  cycles
   1  -1162.69567    824.134        0.1233        -0.339      29
   2  -1162.63131    807.758        0.1301         1.319      23
   3  -1162.74758    822.875        0.0577         0.009      31
   4  -1162.74965    824.328        0.0394        -0.116      22
   5  -1162.74763    825.643        0.0386        -0.395      24
   6  -1162.75245    825.505        0.0287        -0.286      23

VASP's OSZICAR for S3, on the final 5×4×3 k-mesh:
       N       E                     dE             d eps       ncg     rms          rms(c)
DAV:   1    -0.116323392641E+04   -0.11632E+04   -0.14935E+01 30720   0.313E+01    0.547E+00
DAV:   2    -0.116265837720E+04    0.57555E+00   -0.46575E+00 29960   0.167E+01    0.383E+00
DAV:   3    -0.116267054800E+04   -0.12171E-01   -0.20536E+00 30048   0.881E+00    0.457E+00
DAV:   4    -0.116270030108E+04   -0.29753E-01   -0.60026E-01 27736   0.766E+00    0.405E+00
DAV:   5    -0.116274611692E+04   -0.45816E-01   -0.27381E-01 24384   0.962E+00    0.227E+00
DAV:   6    -0.116276077942E+04   -0.14663E-01   -0.20518E-01 26016   0.465E+00    0.742E-01
DAV:   7    -0.116277329749E+04   -0.12518E-01   -0.18791E-01 26248   0.438E+00    0.560E-01
DAV:   8    -0.116279088840E+04   -0.17591E-01   -0.19644E-01 27136   0.174E+00    0.505E-01
DAV:   9    -0.116279006687E+04    0.82153E-03   -0.24725E-02 25448   0.191E+00    0.336E-01
DAV:  10    -0.116279342409E+04   -0.33572E-02   -0.27810E-02 28968   0.183E+00    0.146E-01
DAV:  11    -0.116279664914E+04   -0.32251E-02   -0.23098E-02 26112   0.711E-01    0.130E-01
DAV:  12    -0.116279841612E+04   -0.17670E-02   -0.17683E-02 26440   0.420E-01    0.197E-01
DAV:  13    -0.116279895050E+04   -0.53438E-03   -0.49209E-03 28624   0.144E-01    0.214E-01
DAV:  14    -0.116279867945E+04    0.27104E-03   -0.39261E-04 18928   0.360E-01    0.165E-01
DAV:  15    -0.116279842607E+04    0.25339E-03   -0.30443E-04 21352   0.792E-01    0.949E-02
DAV:  16    -0.116279842725E+04   -0.11860E-05   -0.25098E-04 21456   0.225E-01    0.749E-02
DAV:  17    -0.116279846747E+04   -0.40220E-04   -0.35990E-04 19896   0.684E-02    0.837E-02
DAV:  18    -0.116279847797E+04   -0.10500E-04   -0.47405E-05 14800   0.108E-01    0.759E-02
DAV:  19    -0.116279848368E+04   -0.57020E-05   -0.36583E-05 13488   0.484E-02
   1 F= -.11627985E+04 E0= -.11627302E+04  d E =-.136610E+00

S21, as DFT relaxed it:
Cc; a 18.463, b 12.499, c 7.161, α 90.0, β 90.2, γ 90.0
Lu 4a 0.157 0.795 0.444
Lu 4a 0.848 0.299 0.445
Lu 4a 0.749 0.452 0.787
Lu 4a 0.005 0.677 0.248
Lu 4a 0.401 0.536 0.545
Lu 4a 0.101 0.542 0.576
Lu 4a 0.900 0.545 0.583
Lu 4a 0.596 0.537 0.561
Lu 4a 0.849 0.784 0.409
Lu 4a 0.147 0.286 0.418
Lu 4a 0.996 0.197 0.207
Lu 4a 0.251 0.581 0.257
Ge 4a 0.750 0.667 0.632
Ge 4a 0.001 0.412 0.381
Au 4a 0.998 0.897 0.341
Au 4a 0.250 0.639 0.640
Lu has 10 to 14 neighbours at 2.82–3.98 Å; Ge has 8 or 9 neighbours at 2.84–3.33 Å; Au has 8 neighbours at 2.82–3.29 Å.

The relaxation of S21 on the coarser k-mesh, printed by the script:
step    energy/eV  volume/Å³  force/(eV/Å)  pressure/GPa  cycles
   1  -1162.62949    824.563        0.1052        -0.167      24
   2  -1162.57434    808.175        0.1175         0.993      23
   3  -1162.66258    825.359         0.038        -0.298      31
   4  -1162.66634    825.155        0.0521        -0.048      34
   5  -1162.66693    825.155        0.0443        -0.575      25
   6  -1162.60932    808.755        0.0481         1.141      27
   7  -1162.66799    822.691        0.0304        -0.129      24
   8  -1162.66863    823.535        0.0086        -0.062      24
   9  -1162.66177    828.415        0.0308        -0.482      27
  10   -1162.6673     826.23        0.0064         -0.32      21

VASP's OSZICAR for S21, on the final 5×3×3 k-mesh:
       N       E                     dE             d eps       ncg     rms          rms(c)
DAV:   1    -0.116293435168E+04   -0.11629E+04   -0.14256E+01 19215   0.205E+01    0.341E+00
DAV:   2    -0.116255982482E+04    0.37453E+00   -0.42419E+00 19050   0.196E+01    0.477E+00
DAV:   3    -0.116255867380E+04    0.11510E-02   -0.11415E+00 18720   0.996E+00    0.401E+00
DAV:   4    -0.116261720230E+04   -0.58528E-01   -0.47766E-01 18570   0.528E+00    0.328E+00
DAV:   5    -0.116265255424E+04   -0.35352E-01   -0.31193E-01 16275   0.176E+01    0.108E+00
DAV:   6    -0.116267343621E+04   -0.20882E-01   -0.20271E-01 18135   0.287E+00    0.468E-01
DAV:   7    -0.116268239121E+04   -0.89550E-02   -0.11859E-01 19395   0.251E+00    0.394E-01
DAV:   8    -0.116268632344E+04   -0.39322E-02   -0.44074E-02 17205   0.236E+00    0.173E-01
DAV:   9    -0.116269175910E+04   -0.54357E-02   -0.49976E-02 17715   0.125E+00    0.126E-01
DAV:  10    -0.116269568867E+04   -0.39296E-02   -0.41181E-02 17190   0.883E-01    0.240E-01
DAV:  11    -0.116269754765E+04   -0.18590E-02   -0.19751E-02 20565   0.347E-01    0.199E-01
DAV:  12    -0.116269764147E+04   -0.93825E-04   -0.13590E-03 13440   0.431E-01    0.255E-01
DAV:  13    -0.116269788757E+04   -0.24610E-03   -0.48294E-04 14295   0.674E-01    0.190E-01
DAV:  14    -0.116269813528E+04   -0.24771E-03   -0.47984E-04 15570   0.926E-01    0.128E-01
DAV:  15    -0.116269828813E+04   -0.15285E-03   -0.58370E-04 17265   0.405E-01    0.107E-01
DAV:  16    -0.116269840103E+04   -0.11290E-03   -0.11957E-03 18360   0.853E-02    0.101E-01
DAV:  17    -0.116269842927E+04   -0.28241E-04   -0.23055E-05  9150   0.182E-01    0.103E-01
DAV:  18    -0.116269847184E+04   -0.42569E-04   -0.63724E-05 10860   0.260E-01    0.971E-02
DAV:  19    -0.116269852706E+04   -0.55215E-04   -0.42768E-05 11280   0.182E-01    0.880E-02
DAV:  20    -0.116269848189E+04    0.45172E-04   -0.47335E-05 10425   0.147E-01    0.776E-02
DAV:  21    -0.116269847077E+04    0.11118E-04   -0.26210E-05  8565   0.109E-01    0.745E-02
DAV:  22    -0.116269845507E+04    0.15698E-04   -0.81890E-05 12315   0.434E-02    0.705E-02
DAV:  23    -0.116269846192E+04   -0.68485E-05   -0.71718E-05 11595   0.240E-02
   1 F= -.11626985E+04 E0= -.11626188E+04  d E =-.159272E+00

S158, as DFT relaxed it:
Cm; a 11.834, b 3.869, c 26.936, α 90.0, β 90.1, γ 90.0
Lu 2a 0.265 0.000 0.669
Lu 2a 0.036 0.500 0.837
Lu 2a 0.455 0.500 0.735
Lu 2a 0.336 0.500 0.901
Lu 2a 0.259 0.000 0.799
Lu 2a 0.041 0.500 0.963
Lu 2a 0.052 0.500 0.382
Lu 2a 0.051 0.500 0.167
Lu 2a 0.244 0.000 0.456
Lu 2a 0.334 0.500 0.565
Lu 2a 0.036 0.500 0.509
Lu 2a 0.037 0.500 0.633
Lu 2a 0.264 0.000 0.001
Lu 2a 0.349 0.500 0.222
Lu 2a 0.468 0.500 0.066
Lu 2a 0.135 0.000 0.272
Lu 2a 0.262 0.000 0.127
Lu 2a 0.318 0.500 0.348
Ge 2a 0.151 0.000 0.901
Ge 2a 0.154 0.000 0.569
Ge 2a 0.152 0.500 0.063
Au 2a 0.153 0.500 0.733
Au 2a 0.428 0.500 0.446
Au 2a 0.445 0.000 0.286
Lu has 13 to 15 neighbours at 2.83–4.09 Å; Ge has 8 neighbours at 2.87–3.21 Å; Au has 7 or 8 neighbours at 2.83–3.39 Å.

The relaxation of S158 on the coarser k-mesh, printed by the script:
step   energy/eV  volume/Å³  force/(eV/Å)  pressure/GPa  cycles
   1  -871.69151     615.26        0.2056         1.024      30
   2   -871.6494    627.647        0.1475         -1.25      27
   3  -871.69421    616.422        0.1758        -0.024      27
   4  -871.72436    616.157        0.0749        -0.096      32
   5  -871.72454    616.158        0.0803        -0.183      31
   6  -871.67186    603.915        0.0665         1.268      26
   7  -871.72807    616.051        0.0308        -0.103      28
   8  -871.72712    616.508        0.0425        -0.226      23
   9  -871.72862    616.683        0.0164        -0.144      20

VASP's OSZICAR for S158, on the final 9×6×2 k-mesh:
DAV:   3    -0.251911934455E+04   -0.24759E+02   -0.35691E+03 60786   0.191E+02    0.587E+02
DAV:   4    -0.745686830774E+03    0.17734E+04   -0.49973E+03 58728   0.226E+02    0.148E+02
DAV:   5    -0.838920424459E+03   -0.93234E+02   -0.15336E+03 47556   0.121E+02    0.361E+01
DAV:   6    -0.964844435477E+03   -0.12592E+03   -0.75863E+02 48840   0.152E+02    0.109E+02
DAV:   7    -0.873430898769E+03    0.91414E+02   -0.72125E+02 51324   0.792E+01    0.171E+01
DAV:   8    -0.880320707108E+03   -0.68898E+01   -0.20380E+02 50436   0.534E+01    0.149E+01
DAV:   9    -0.878259138293E+03    0.20616E+01   -0.72395E+01 49596   0.321E+01    0.146E+01
DAV:  10    -0.878975813876E+03   -0.71668E+00   -0.22058E+01 48636   0.224E+01    0.139E+01
DAV:  11    -0.879206728149E+03   -0.23091E+00   -0.70654E+00 48792   0.899E+00    0.138E+01
DAV:  12    -0.878714969762E+03    0.49176E+00   -0.46495E+00 45804   0.111E+01    0.127E+01
DAV:  13    -0.877941884809E+03    0.77308E+00   -0.12172E+00 44676   0.766E+00    0.120E+01
DAV:  14    -0.875900193391E+03    0.20417E+01   -0.30441E+00 41748   0.148E+01    0.100E+01
DAV:  15    -0.874930468309E+03    0.96973E+00   -0.11877E+00 47160   0.702E+00    0.946E+00
DAV:  16    -0.874721842998E+03    0.20863E+00   -0.48044E-01 51948   0.230E+00    0.927E+00
DAV:  17    -0.874450120647E+03    0.27172E+00   -0.81865E-02 47244   0.268E+00    0.909E+00
DAV:  18    -0.873211565972E+03    0.12386E+01   -0.90541E-01 45948   0.575E+00    0.847E+00
DAV:  19    -0.872326299727E+03    0.88527E+00   -0.11724E+00 48072   0.511E+00    0.773E+00
DAV:  20    -0.872035580691E+03    0.29072E+00   -0.64716E-01 46308   0.474E+00    0.740E+00
DAV:  21    -0.871803930595E+03    0.23165E+00   -0.61399E-01 43224   0.746E+00    0.701E+00
DAV:  22    -0.871801379871E+03    0.25507E-02   -0.52259E-01 44304   0.158E+01    0.675E+00
DAV:  23    -0.871807718651E+03   -0.63388E-02   -0.30304E-01 44772   0.780E+00    0.667E+00
DAV:  24    -0.871812252855E+03   -0.45342E-02   -0.20706E-01 42036   0.294E+00    0.655E+00
DAV:  25    -0.871835649642E+03   -0.23397E-01   -0.10004E-01 43212   0.655E+00    0.643E+00
DAV:  26    -0.871817713028E+03    0.17937E-01   -0.66624E-02 44928   0.265E+00    0.631E+00
DAV:  27    -0.871841178147E+03   -0.23465E-01   -0.51762E-02 40728   0.440E+00    0.618E+00
DAV:  28    -0.871860202409E+03   -0.19024E-01   -0.51505E-02 45612   0.137E+00    0.606E+00
DAV:  29    -0.871860877950E+03   -0.67554E-03   -0.32049E-02 46152   0.804E-01    0.600E+00
DAV:  30    -0.871862417064E+03   -0.15391E-02   -0.67027E-03 46776   0.691E-01    0.600E+00
DAV:  31    -0.871861740996E+03    0.67607E-03   -0.53169E-03 47400   0.227E-01    0.599E+00
DAV:  32    -0.871861715526E+03    0.25470E-04   -0.87987E-04 43656   0.129E-01    0.596E+00
DAV:  33    -0.871858351194E+03    0.33643E-02   -0.30968E-04 44280   0.349E-01    0.589E+00
DAV:  34    -0.871857517732E+03    0.83346E-03   -0.90418E-04 45804   0.502E-01    0.568E+00
DAV:  35    -0.871852833361E+03    0.46844E-02   -0.72129E-04 40152   0.602E-01    0.565E+00
DAV:  36    -0.871851282030E+03    0.15513E-02   -0.42299E-04 43836   0.155E-01    0.563E+00
DAV:  37    -0.871850809335E+03    0.47269E-03   -0.20158E-04 39936   0.121E-01    0.562E+00
DAV:  38    -0.871851827888E+03   -0.10186E-02   -0.17359E-04 37164   0.261E-01    0.554E+00
DAV:  39    -0.871841513162E+03    0.10315E-01   -0.21196E-03 38868   0.105E+00    0.523E+00
DAV:  40    -0.871827736763E+03    0.13776E-01   -0.57142E-03 41736   0.150E+00    0.490E+00
DAV:  41    -0.871819314819E+03    0.84219E-02   -0.43299E-03 39756   0.118E+00    0.463E+00
DAV:  42    -0.871813724992E+03    0.55898E-02   -0.27991E-03 42528   0.572E-01    0.443E+00
DAV:  43    -0.871809363501E+03    0.43615E-02   -0.21175E-03 44892   0.288E-01    0.425E+00
DAV:  44    -0.871796729402E+03    0.12634E-01   -0.44357E-03 44544   0.866E-01    0.378E+00
DAV:  45    -0.871777406355E+03    0.19323E-01   -0.21453E-02 42432   0.269E+00    0.273E+00
DAV:  46    -0.871771599755E+03    0.58066E-02   -0.12837E-02 44904   0.131E+00    0.216E+00
DAV:  47    -0.871766048911E+03    0.55508E-02   -0.34841E-02 41544   0.478E+00    0.308E-01
DAV:  48    -0.871765838550E+03    0.21036E-03   -0.31608E-02 45684   0.192E+00    0.257E-01
DAV:  49    -0.871764149463E+03    0.16891E-02   -0.14814E-02 46008   0.167E+00    0.192E-01
DAV:  50    -0.871763436553E+03    0.71291E-03   -0.59241E-03 43932   0.178E+00    0.171E-01
DAV:  51    -0.871763420401E+03    0.16152E-04   -0.28892E-03 41292   0.850E-01    0.153E-01
DAV:  52    -0.871763212967E+03    0.20743E-03   -0.24279E-03 41304   0.157E+00    0.885E-02
DAV:  53    -0.871763497333E+03   -0.28437E-03   -0.35405E-03 39984   0.373E-01    0.691E-02
DAV:  54    -0.871763591268E+03   -0.93935E-04   -0.14796E-03 42192   0.231E-01    0.601E-02
DAV:  55    -0.871763661173E+03   -0.69905E-04   -0.69676E-04 32820   0.150E-01    0.585E-02
DAV:  56    -0.871763648867E+03    0.12306E-04   -0.12549E-04 32280   0.240E-01    0.566E-02
DAV:  57    -0.871763695264E+03   -0.46397E-04   -0.90014E-05 37188   0.256E-01    0.520E-02
DAV:  58    -0.871763687791E+03    0.74734E-05   -0.56637E-05 33084   0.275E-01    0.431E-02
DAV:  59    -0.871763695118E+03   -0.73276E-05   -0.19487E-04 38412   0.115E-01    0.329E-02
DAV:  60    -0.871763684097E+03    0.11021E-04   -0.49605E-05 27360   0.773E-02    0.277E-02
DAV:  61    -0.871763680643E+03    0.34538E-05   -0.65716E-05 25596   0.542E-02
   1 F= -.87176368E+03 E0= -.87171353E+03  d E =-.100306E+00

S175, as DFT relaxed it:
Pmn21; a 3.982, b 8.042, c 12.648, α 90.0, β 90.0, γ 90.0
Lu 2a 0.000 0.028 0.957
Lu 2a 0.500 0.449 0.543
Lu 2a 0.500 0.599 0.276
Lu 2a 0.500 0.712 0.849
Lu 2a 0.000 0.907 0.230
Lu 2a 0.500 0.211 0.143
Ge 2a 0.500 0.825 0.072
Au 2a 0.000 0.675 0.430
Lu has 11 to 15 neighbours at 2.84–3.99 Å; Ge has 9 neighbours at 2.89–3.24 Å; Au has 9 neighbours at 2.84–3.28 Å.

The relaxation of S175 on the coarser k-mesh, printed by the script:
step   energy/eV  volume/Å³  force/(eV/Å)  pressure/GPa  cycles
   1  -580.90669    405.162        0.1296        -1.566      42
   2  -580.86133     397.11        0.1564         0.703      22
   3  -580.90228    399.714        0.0899         0.939      24
   4  -580.92736    402.748        0.0716         0.367      20
   5  -580.93413     404.74         0.023        -0.004      22
   6   -580.9352    405.091        0.0098         0.027      17

VASP's OSZICAR for S175, on the final 8×4×3 k-mesh:
       N       E                     dE             d eps       ncg     rms          rms(c)
DAV:   1    -0.581065456926E+03   -0.58107E+03   -0.66052E+00 17352   0.164E+01    0.256E+00
DAV:   2    -0.580860379930E+03    0.20508E+00   -0.15722E+00 17400   0.162E+01    0.371E+00
DAV:   3    -0.580895234065E+03   -0.34854E-01   -0.53146E-01 18936   0.629E+00    0.319E+00
DAV:   4    -0.580918883522E+03   -0.23649E-01   -0.13906E-01 17008   0.854E+00    0.224E+00
DAV:   5    -0.580930303395E+03   -0.11420E-01   -0.10506E-01 16768   0.773E+00    0.475E-01
DAV:   6    -0.580942766480E+03   -0.12463E-01   -0.12667E-01 19208   0.261E+00    0.394E-01
DAV:   7    -0.580946437804E+03   -0.36713E-02   -0.49251E-02 15640   0.255E+00    0.295E-01
DAV:   8    -0.580947375626E+03   -0.93782E-03   -0.22346E-02 16888   0.143E+00    0.214E-01
DAV:   9    -0.580950170299E+03   -0.27947E-02   -0.22778E-02 18848   0.688E-01    0.115E-01
DAV:  10    -0.580950546112E+03   -0.37581E-03   -0.29226E-03 15096   0.946E-01    0.631E-02
DAV:  11    -0.580950901938E+03   -0.35583E-03   -0.44326E-03 19792   0.276E-01    0.445E-02
DAV:  12    -0.580950902502E+03   -0.56399E-06   -0.64351E-04 15456   0.230E-01    0.197E-02
DAV:  13    -0.580950983923E+03   -0.81422E-04   -0.38954E-04 14792   0.146E-01    0.177E-02
DAV:  14    -0.580951020405E+03   -0.36482E-04   -0.23305E-04 11584   0.999E-02    0.183E-02
DAV:  15    -0.580951021152E+03   -0.74653E-06   -0.38247E-05 10456   0.128E-01
   1 F= -.58095102E+03 E0= -.58090178E+03  d E =-.984841E-01

Lu3Au2, as DFT relaxed it:
P4/mbm; a 7.968, b 7.968, c 3.649, α 90.0, β 90.0, γ 90.0
Lu 2a 0.500 0.500 0.000
Lu 4h 0.661 0.161 0.500
Au 4g 0.136 0.636 0.000
Lu has 13 or 14 neighbours at 2.92–3.65 Å; Au has 8 neighbours at 2.92–3.09 Å.

The relaxation of Lu3Au2 on the coarser k-mesh, printed by the script:
step   energy/eV  volume/Å³  force/(eV/Å)  pressure/GPa  cycles
   1  -429.04616    229.145         0.103         1.082      15
   2  -429.07867    231.758        0.0126        -0.073      20
   3  -429.07609    231.758        0.0219        -0.108      15
   4  -429.07782     231.65        0.0053         0.065      15

VASP's OSZICAR for Lu3Au2, on the final 9×4×4 k-mesh:
       N       E                     dE             d eps       ncg     rms          rms(c)
DAV:   1    -0.429308163854E+03   -0.42931E+03   -0.43327E+00 11320   0.595E+01    0.986E+00
DAV:   2    -0.429010677581E+03    0.29749E+00   -0.12710E+00 12616   0.199E+01    0.418E+00
DAV:   3    -0.429080686617E+03   -0.70009E-01   -0.66522E-01 12768   0.609E+00    0.147E+00
DAV:   4    -0.429094938936E+03   -0.14252E-01   -0.12662E-01 12744   0.450E+00    0.576E-01
DAV:   5    -0.429100725203E+03   -0.57863E-02   -0.53801E-02 11880   0.220E+00    0.189E-01
DAV:   6    -0.429104760101E+03   -0.40349E-02   -0.36954E-02 12744   0.166E+00    0.977E-02
DAV:   7    -0.429106026864E+03   -0.12668E-02   -0.93300E-03 14336   0.542E-01    0.775E-02
DAV:   8    -0.429106317037E+03   -0.29017E-03   -0.21702E-03 11560   0.324E-01    0.524E-02
DAV:   9    -0.429106420539E+03   -0.10350E-03   -0.39783E-04  8880   0.349E-01    0.307E-02
DAV:  10    -0.429106547015E+03   -0.12648E-03   -0.35154E-04 10080   0.196E-01    0.938E-03
DAV:  11    -0.429106597248E+03   -0.50233E-04   -0.19483E-04  8632   0.176E-01    0.103E-02
DAV:  12    -0.429106597753E+03   -0.50521E-06   -0.96975E-05  9424   0.569E-02    0.371E-03
DAV:  13    -0.429106594489E+03    0.32641E-05   -0.18507E-05  7296   0.215E-02    0.431E-03
DAV:  14    -0.429106595797E+03   -0.13084E-05   -0.21265E-06  4656   0.464E-02
   1 F= -.42910660E+03 E0= -.42907782E+03  d E =-.575508E-01

Lu4Ge3, as DFT relaxed it:
I-43d; a 8.565, b 8.565, c 8.565, α 90.0, β 90.0, γ 90.0
Lu 16c 0.183 0.183 0.183
Ge 12b 0.375 0.500 0.750
Lu has 11 neighbours at 2.82–3.71 Å; Ge has 8 neighbours at 2.82–3.12 Å.

The relaxation of Lu4Ge3 on the coarser k-mesh, printed by the script:
step   energy/eV  volume/Å³  force/(eV/Å)  pressure/GPa  cycles
   1  -392.48126    309.221        0.0458         1.269      16
   2  -392.50824    314.137        0.0225        -2.261      13
   3  -392.49646    311.094        0.0195         0.858      16
   4  -392.50652    313.825        0.0121         0.105      15
   5  -392.50695    314.146        0.0028         0.072      14

VASP's OSZICAR for Lu4Ge3, on the final 6×6×6 k-mesh:
       N       E                     dE             d eps       ncg     rms          rms(c)
DAV:   1    -0.392529357122E+03   -0.39253E+03   -0.50798E+00  6784   0.130E+01    0.179E+00
DAV:   2    -0.392471230593E+03    0.58127E-01   -0.67005E-01  7408   0.677E+00    0.893E-01
DAV:   3    -0.392489623994E+03   -0.18393E-01   -0.12995E-01  8880   0.158E+00    0.102E+00
DAV:   4    -0.392493582299E+03   -0.39583E-02   -0.84565E-03  8824   0.435E-01    0.841E-01
DAV:   5    -0.392502912547E+03   -0.93302E-02   -0.10339E-02  7104   0.412E-01    0.157E-01
DAV:   6    -0.392502017581E+03    0.89497E-03   -0.20273E-03  7560   0.284E-01    0.465E-02
DAV:   7    -0.392502318827E+03   -0.30125E-03   -0.28271E-04  9488   0.775E-02    0.215E-02
DAV:   8    -0.392502429263E+03   -0.11044E-03   -0.39672E-05  5480   0.342E-02    0.217E-02
DAV:   9    -0.392502389305E+03    0.39957E-04   -0.85203E-06  4048   0.141E-02    0.931E-03
DAV:  10    -0.392502338984E+03    0.50321E-04   -0.30178E-06  3288   0.124E-02    0.288E-03
DAV:  11    -0.392502336219E+03    0.27652E-05   -0.14807E-06  3248   0.103E-02
   1 F= -.39250234E+03 E0= -.39250029E+03  d E =-.410002E-02

LuAu, as DFT relaxed it:
Cmcm; a 3.607, b 10.728, c 4.549, α 90.0, β 90.0, γ 90.0
Lu 4c 0.000 0.860 0.250
Au 4c 0.000 0.589 0.250
Lu has 15 neighbours at 2.91–3.77 Å; Au has 7 neighbours at 2.91–3.05 Å.

The relaxation of LuAu on the coarser k-mesh, printed by the script:
step   energy/eV  volume/Å³  force/(eV/Å)  pressure/GPa  cycles
   1  -177.20596     87.588        0.0329         0.565      13
   2  -177.20739     88.018        0.0008        -0.002      20

VASP's OSZICAR for LuAu, on the final 10×7×6 k-mesh:
       N       E                     dE             d eps       ncg     rms          rms(c)
DAV:   1    -0.177195265394E+03   -0.17720E+03   -0.14219E+00 17352   0.206E+01    0.463E+00
DAV:   2    -0.177186776029E+03    0.84894E-02   -0.43244E-01 24038   0.142E+01    0.320E+00
DAV:   3    -0.177202267136E+03   -0.15491E-01   -0.14403E-01 25404   0.262E+00    0.101E+00
DAV:   4    -0.177203788306E+03   -0.15212E-02   -0.89054E-03 22590   0.189E+00    0.174E-01
DAV:   5    -0.177203930600E+03   -0.14229E-03   -0.35915E-03 22736   0.105E+00    0.925E-02
DAV:   6    -0.177204391340E+03   -0.46074E-03   -0.13613E-03 24368   0.281E-01    0.324E-02
DAV:   7    -0.177204584362E+03   -0.19302E-03   -0.14611E-04 18778   0.886E-02    0.679E-03
DAV:   8    -0.177204590813E+03   -0.64510E-05   -0.13390E-05 19532   0.502E-02    0.375E-03
DAV:   9    -0.177204605230E+03   -0.14417E-04   -0.47527E-06 14200   0.164E-02    0.167E-03
DAV:  10    -0.177204611707E+03   -0.64768E-05   -0.43936E-07 10090   0.103E-02    0.174E-03
DAV:  11    -0.177204614029E+03   -0.23221E-05   -0.26060E-07  9420   0.778E-03    0.927E-04
DAV:  12    -0.177204614746E+03   -0.71665E-06   -0.15736E-07  8960   0.608E-03
   1 F= -.17720461E+03 E0= -.17719810E+03  d E =-.130309E-01

Lu5Ge4, as DFT relaxed it:
Pnma; a 7.449, b 14.243, c 7.499, α 90.0, β 90.0, γ 90.0
Lu 8d 0.615 0.617 0.160
Lu 8d 0.461 0.602 0.675
Lu 4c 0.779 0.750 0.497
Ge 8d 0.725 0.456 0.970
Ge 4c 0.412 0.750 0.379
Ge 4c 0.654 0.750 0.860
Lu has 14 or 15 neighbours at 2.82–4.03 Å; Ge has 7 or 8 neighbours at 2.82–3.12 Å.

The relaxation of Lu5Ge4 on the coarser k-mesh, printed by the script:
step   energy/eV  volume/Å³  force/(eV/Å)  pressure/GPa  cycles
   1  -995.18357    787.481        0.1474        -0.167      16
   2  -995.24813    787.984        0.0483         0.609      20
   3  -995.26705      792.6        0.0231         0.058      17
   4  -995.37911      792.6        0.0556         0.379      29
   5  -995.33359    808.557        0.0737        -1.328      20
   6  -995.26709      792.6        0.0227         0.276      14
   7  -995.21543    808.557        0.0341        -1.344      19
   8  -995.27021    795.669        0.0064        -0.099      19

VASP's OSZICAR for Lu5Ge4, on the final 5×5×3 k-mesh:
       N       E                     dE             d eps       ncg     rms          rms(c)
DAV:   1    -0.995452939955E+03   -0.99545E+03   -0.13447E+01 19815   0.198E+01    0.263E+00
DAV:   2    -0.995339975385E+03    0.11296E+00   -0.21816E+00 19695   0.783E+00    0.142E+00
DAV:   3    -0.995377729945E+03   -0.37755E-01   -0.54097E-01 22200   0.328E+00    0.152E+00
DAV:   4    -0.995395790222E+03   -0.18060E-01   -0.12303E-01 20070   0.132E+00    0.136E+00
DAV:   5    -0.995406916647E+03   -0.11126E-01   -0.22854E-02 19590   0.322E+00    0.847E-01
DAV:   6    -0.995427481795E+03   -0.20565E-01   -0.44111E-02 21540   0.139E+00    0.576E-01
DAV:   7    -0.995424190862E+03    0.32909E-02   -0.12721E-02 21180   0.945E-01    0.359E-01
DAV:   8    -0.995422395201E+03    0.17957E-02   -0.76773E-03 21750   0.109E+00    0.170E-01
DAV:   9    -0.995423026712E+03   -0.63151E-03   -0.53069E-03 20790   0.377E-01    0.113E-01
DAV:  10    -0.995423183458E+03   -0.15675E-03   -0.11948E-03 17370   0.338E-01    0.141E-01
DAV:  11    -0.995423234772E+03   -0.51314E-04   -0.68979E-04 14940   0.693E-01    0.558E-02
DAV:  12    -0.995423269478E+03   -0.34706E-04   -0.65451E-04 16425   0.356E-01    0.262E-02
DAV:  13    -0.995423329984E+03   -0.60506E-04   -0.75399E-04 15810   0.769E-02    0.236E-02
DAV:  14    -0.995423339843E+03   -0.98596E-05   -0.12343E-04 11670   0.296E-02    0.232E-02
DAV:  15    -0.995423341438E+03   -0.15942E-05   -0.21892E-06  8505   0.565E-02
   1 F= -.99542334E+03 E0= -.99538495E+03  d E =-.767785E-01

Lu2GeAu, as DFT relaxed it:
Amm2; a 4.168, b 3.976, c 10.582, α 90.0, β 90.0, γ 90.0
Lu 2b 0.500 0.000 0.638
Lu 2a 0.000 0.500 0.860
Ge 2b 0.500 0.000 0.913
Au 2a 0.000 0.500 0.586
Lu has 15 neighbours at 2.90–3.98 Å; Ge has 9 neighbours at 2.77–3.10 Å; Au has 7 neighbours at 2.90–3.11 Å.

The relaxation of Lu2GeAu on the coarser k-mesh, printed by the script:
step   energy/eV  volume/Å³  force/(eV/Å)  pressure/GPa  cycles
   1  -141.26021     87.496        0.1662           0.1      14
   2  -141.26357     87.702        0.0329         0.016      16
   3  -141.26374     87.688        0.0012        -0.001      14

VASP's OSZICAR for Lu2GeAu, on the final 9×8×6 k-mesh:
       N       E                     dE             d eps       ncg     rms          rms(c)
DAV:   1    -0.141339264474E+03   -0.14134E+03   -0.17431E+00 21816   0.350E+01    0.620E+00
DAV:   2    -0.141261977157E+03    0.77287E-01   -0.39621E-01 24808   0.190E+01    0.237E+00
DAV:   3    -0.141276405700E+03   -0.14429E-01   -0.14927E-01 21992   0.292E+00    0.116E+00
DAV:   4    -0.141281317894E+03   -0.49122E-02   -0.26501E-02 24864   0.171E+00    0.421E-01
DAV:   5    -0.141282271255E+03   -0.95336E-03   -0.30128E-03 24384   0.121E+00    0.945E-02
DAV:   6    -0.141282337911E+03   -0.66656E-04   -0.89610E-04 23952   0.477E-01    0.409E-02
DAV:   7    -0.141282457948E+03   -0.12004E-03   -0.17397E-04 26832   0.253E-01    0.866E-03
DAV:   8    -0.141282493559E+03   -0.35611E-04   -0.66400E-05 19880   0.784E-02    0.466E-03
DAV:   9    -0.141282498718E+03   -0.51589E-05   -0.79917E-06 14136   0.426E-02    0.313E-03
DAV:  10    -0.141282503710E+03   -0.49918E-05   -0.21530E-06 12240   0.333E-02    0.143E-03
DAV:  11    -0.141282505000E+03   -0.12905E-05   -0.92984E-07 10328   0.154E-02    0.890E-04
DAV:  12    -0.141282506191E+03   -0.11903E-05   -0.64473E-07 10120   0.898E-03
   1 F= -.14128251E+03 E0= -.14128051E+03  d E =-.398509E-02
